# The sliding calculation for S41: LiGaPdI4

Its self-consistent runs, the preliminary ones and those for corrections included. Energies and band edges depend on the cutoff and k-points, and different programs and functionals share no zero
| Program | Functional | Cutoff (eV) | Cell | Å³/atom | k-points | Energy (eV) | Pressure (GPa) | Largest force (eV/Å) |
| --- | --- | --- | --- | --- | --- | --- | --- | --- |
| VASP | r2scan+rvv10 | 600 | Li2Pd2Ga2I8 | 30.939 | 54 | −276.53853 | −0.004 | 0.0129 |
| VASP | r2scan+rvv10 | 600 | Li2Pd2Ga2I8 | 31.586 | 62 | −276.38171 | 0.109 | 0.1608 |
| VASP | r2scan+rvv10 | 600 | Li2Pd2Ga2I8 | 31.586 | 54 | −276.52480 | −0.121 | 0.0537 |
| VASP | r2scan+rvv10 | 600 | Li2Pd2Ga2I8 | 32.087 | 62 | −276.39627 | −0.014 | 0.0929 |
| VASP | r2scan+rvv10 | 600 | Li2Pd2Ga2I8 | 31.068 | 62 | −276.51175 | 0.017 | 0.0909 |
| VASP | r2scan+rvv10 | 600 | Li2Pd2Ga2I8 | 31.672 | 62 | −276.33828 | 0.145 | 0.1738 |
| VASP | r2scan+rvv10 | 600 | Li2Pd2Ga2I8 | 32.320 | 62 | −276.36416 | −0.014 | 0.0910 |
| VASP | r2scan+rvv10 | 600 | Li2Pd2Ga2I8 | 31.975 | 62 | −276.17332 | 0.303 | 0.2841 |
| VASP | r2scan+rvv10 | 600 | Li2Pd2Ga2I8 | 33.135 | 62 | −276.26951 | −0.013 | 0.0840 |
| VASP | r2scan+rvv10 | 600 | Li2Pd2Ga2I8 | 31.327 | 62 | −276.37501 | 0.134 | 0.1707 |
| VASP | r2scan+rvv10 | 600 | Li2Pd2Ga2I8 | 31.944 | 62 | −276.39790 | −0.020 | 0.1060 |
| VASP | r2scan+rvv10 | 600 | Li2Pd2Ga2I8 | 32.104 | 62 | −276.14484 | 0.323 | 0.2983 |
| VASP | r2scan+rvv10 | 600 | Li2Pd2Ga2I8 | 33.316 | 62 | −276.25212 | −0.010 | 0.0752 |
| VASP | r2scan+rvv10 | 600 | Li2Pd2Ga2I8 | 31.284 | 62 | −276.41417 | 0.100 | 0.1814 |
| VASP | r2scan+rvv10 | 600 | Li2Pd2Ga2I8 | 31.742 | 62 | −276.42634 | −0.014 | 0.1298 |
| VASP | r2scan+rvv10 | 600 | Li2Pd2Ga2I8 | 31.457 | 62 | −276.38250 | 0.131 | 0.1308 |
| VASP | r2scan+rvv10 | 600 | Li2Pd2Ga2I8 | 32.048 | 62 | −276.40339 | −0.015 | 0.0885 |
| VASP | r2scan+rvv10 | 600 | Li2Pd2Ga2I8 | 31.370 | 62 | −276.41738 | 0.093 | 0.1396 |
| VASP | r2scan+rvv10 | 600 | Li2Pd2Ga2I8 | 31.815 | 62 | −276.42917 | −0.010 | 0.0825 |
| VASP | r2scan+rvv10 | 600 | Li2Pd2Ga2I8 | 31.586 | 62 | −276.30101 | 0.202 | 0.2462 |
| VASP | r2scan+rvv10 | 600 | Li2Pd2Ga2I8 | 32.393 | 62 | −276.34334 | −0.008 | 0.1401 |
| VASP | r2scan+rvv10 | 600 | Li2Pd2Ga2I8 | 31.112 | 62 | −276.47391 | 0.058 | 0.1340 |
| VASP | r2scan+rvv10 | 600 | Li2Pd2Ga2I8 | 31.379 | 62 | −276.47790 | −0.007 | 0.0970 |
| VASP | r2scan+rvv10 | 600 | Li2Pd2Ga2I8 | 32.018 | 62 | −276.15431 | 0.342 | 0.2659 |
| VASP | r2scan+rvv10 | 600 | Li2Pd2Ga2I8 | 33.230 | 62 | −276.25863 | −0.011 | 0.0989 |
| VASP | r2scan+rvv10 | 600 | Li2Pd2Ga2I8 | 31.112 | 62 | −276.48442 | 0.037 | 0.1255 |
| VASP | r2scan+rvv10 | 600 | Li2Pd2Ga2I8 | 32.147 | 62 | −276.19548 | 0.268 | 0.2589 |
| VASP | r2scan+rvv10 | 600 | Li2Pd2Ga2I8 | 33.200 | 62 | −276.27162 | −0.010 | 0.0744 |
| VASP | r2scan+rvv10 | 600 | Li2Pd2Ga2I8 | 32.190 | 62 | −276.15302 | 0.314 | 0.2703 |
| VASP | r2scan+rvv10 | 600 | Li2Pd2Ga2I8 | 33.359 | 62 | −276.25119 | −0.010 | 0.0715 |
| VASP | r2scan+rvv10 | 600 | Li2Pd2Ga2I8 | 31.241 | 62 | −276.44115 | 0.073 | 0.1483 |
| VASP | r2scan+rvv10 | 600 | Li2Pd2Ga2I8 | 31.634 | 62 | −276.45004 | −0.021 | 0.1030 |
| VASP | r2scan+rvv10 | 600 | Li2Pd2Ga2I8 | 31.198 | 62 | −276.48890 | 0.029 | 0.1050 |
| VASP | r2scan+rvv10 | 600 | Li2Pd2Ga2I8 | 31.414 | 62 | −276.32465 | 0.182 | 0.2466 |
| VASP | r2scan+rvv10 | 600 | Li2Pd2Ga2I8 | 32.216 | 62 | −276.36708 | −0.018 | 0.1068 |
| VASP | r2scan+rvv10 | 600 | Li2Pd2Ga2I8 | 31.112 | 62 | −276.51164 | 0.062 | 0.1187 |
| VASP | r2scan+rvv10 | 600 | Li2Pd2Ga2I8 | 31.284 | 62 | −276.38495 | 0.137 | 0.1981 |
| VASP | r2scan+rvv10 | 600 | Li2Pd2Ga2I8 | 31.901 | 62 | −276.40807 | −0.019 | 0.0953 |
| VASP | r2scan+rvv10 | 600 | Li2Pd2Ga2I8 | 31.543 | 62 | −276.31661 | 0.183 | 0.1828 |
| VASP | r2scan+rvv10 | 600 | Li2Pd2Ga2I8 | 32.350 | 62 | −276.35741 | −0.028 | 0.0947 |
| VASP | r2scan+rvv10 | 600 | Li2Pd2Ga2I8 | 30.939 | 47 | −276.54444 | −0.004 | 0.0723 |
| VASP | r2scan+rvv10 | 600 | Li2Pd2Ga2I8 | 31.228 | 62 | −276.52668 | −0.032 | 0.1117 |
| VASP | r2scan+rvv10 | 600 | Li2Pd2Ga2I8 | 31.021 | 62 | −276.52822 | 0.018 | 0.1129 |
| VASP | r2scan+rvv10 | 600 | Li2Pd2Ga2I8 | 31.034 | 62 | −276.52895 | 0.009 | 0.0397 |
| VASP | r2scan+rvv10 | 600 | Li2Pd2Ga2I8 | 31.323 | 62 | −276.48992 | 0.000 | 0.0328 |
| VASP | r2scan+rvv10 | 600 | Li2Pd2Ga2I8 | 31.901 | 62 | −276.42026 | −0.023 | 0.0717 |
| VASP | r2scan+rvv10 | 600 | Li2Pd2Ga2I8 | 33.920 | 54 | −276.22844 | −0.054 | 0.0722 |
| VASP | r2scan+rvv10 | 600 | Li2Pd2Ga2I8 | 31.323 | 62 | −276.49141 | −0.005 | 0.0597 |
| VASP | r2scan+rvv10 | 600 | Li2Pd2Ga2I8 | 34.015 | 54 | −276.22491 | −0.059 | 0.0656 |
